# A pull to the peak of the stress for S10: K4TaNbVSbO12

Its self-consistent runs, the preliminary ones and those for corrections included. Energies and band edges depend on the cutoff and k-points, and different programs and functionals share no zero. A gap that is reported also takes in k-points off these meshes
| Program | Functional | Cutoff (eV) | Cell | Å³/atom | k-points | Energy (eV) | Band edges on its mesh (eV) | Pressure (GPa) | Largest force (eV/Å) |
| --- | --- | --- | --- | --- | --- | --- | --- | --- | --- |
| Our DFT code | r2scan+rvv10 | 500 | K12Ta3Nb3V3Sb3O36 | 12.336 | 10 | −110767.63498 | 8.1425 10.6837 | −0.004 | 0.0049 |
| Our DFT code | r2scan+rvv10 | 500 | K12Ta3Nb3V3Sb3O36 | 12.336 | 42 | −110767.63618 | 8.1269 10.6838 | −0.003 | 0.0048 |
| Our DFT code | r2scan+rvv10 | 500 | K12Ta3Nb3V3Sb3O36 | 12.390 | 13 | −110767.57618 | 8.0469 10.6412 | −0.632 | 0.0006 |
| Our DFT code | r2scan+rvv10 | 500 | K12Ta3Nb3V3Sb3O36 | 12.514 | 13 | −110767.51402 | 7.9065 10.5088 | −2.185 | 0.0009 |
| Our DFT code | r2scan+rvv10 | 500 | K12Ta3Nb3V3Sb3O36 | 12.514 | 13 | −110767.50988 | 7.9190 10.4588 | −2.421 | 0.0014 |
| Our DFT code | r2scan+rvv10 | 500 | K12Ta3Nb3V3Sb3O36 | 12.389 | 13 | −110767.51577 | 8.0415 10.6679 | −0.477 | 0.0009 |
| Our DFT code | r2scan+rvv10 | 500 | K12Ta3Nb3V3Sb3O36 | 12.389 | 13 | −110767.52667 | 8.0507 10.6425 | −0.613 | 0.0006 |
| Our DFT code | r2scan+rvv10 | 500 | K12Ta3Nb3V3Sb3O36 | 12.389 | 13 | −110767.51905 | 8.0539 10.6387 | −0.577 | 0.0017 |
| Our DFT code | r2scan+rvv10 | 500 | K12Ta3Nb3V3Sb3O36 | 12.404 | 13 | −110767.57737 | 8.0321 10.6192 | −0.850 | 0.0007 |
| Our DFT code | r2scan+rvv10 | 500 | K12Ta3Nb3V3Sb3O36 | 12.603 | 13 | −110766.75213 | 7.8206 10.4510 | −2.836 | 0.0018 |
| Our DFT code | r2scan+rvv10 | 500 | K12Ta3Nb3V3Sb3O36 | 12.625 | 13 | −110766.75577 | 7.7965 10.4352 | −3.028 | 0.0020 |
| Our DFT code | r2scan+rvv10 | 500 | K12Ta3Nb3V3Sb3O36 | 12.907 | 13 | −110764.56756 | 7.5207 10.2895 | −3.948 | 0.0034 |
| Our DFT code | r2scan+rvv10 | 500 | K12Ta3Nb3V3Sb3O36 | 13.003 | 13 | −110764.64569 | 7.3794 10.2391 | −4.310 | 0.0042 |
| Our DFT code | r2scan+rvv10 | 500 | K12Ta3Nb3V3Sb3O36 | 13.035 | 13 | −110764.65319 | 7.3353 10.2258 | −4.360 | 0.0075 |
| Our DFT code | r2scan+rvv10 | 500 | K12Ta3Nb3V3Sb3O36 | 13.438 | 13 | −110762.21054 | 6.9054 9.8780 | −4.293 | 0.0031 |
| Our DFT code | r2scan+rvv10 | 500 | K12Ta3Nb3V3Sb3O36 | 13.520 | 13 | −110762.26033 | 6.8120 9.7955 | −4.326 | 0.0034 |
| Our DFT code | r2scan+rvv10 | 500 | K12Ta3Nb3V3Sb3O36 | 13.550 | 13 | −110762.26604 | 6.7788 9.7627 | −4.304 | 0.0018 |
| Our DFT code | r2scan+rvv10 | 500 | K12Ta3Nb3V3Sb3O36 | 13.556 | 13 | −110762.26722 | 6.7740 9.7567 | −4.289 | 0.0057 |
| Our DFT code | r2scan+rvv10 | 500 | K12Ta3Nb3V3Sb3O36 | 13.628 | 13 | −110762.30948 | 6.7435 9.6795 | −4.046 | 0.0061 |
| Our DFT code | r2scan+rvv10 | 500 | K12Ta3Nb3V3Sb3O36 | 13.728 | 13 | −110762.49691 | 6.7197 9.6184 | −3.494 | 0.0069 |
| Our DFT code | r2scan+rvv10 | 500 | K12Ta3Nb3V3Sb3O36 | 13.814 | 13 | −110762.78882 | 6.7076 9.6217 | −2.937 | 0.0073 |
| Our DFT code | r2scan+rvv10 | 500 | K12Ta3Nb3V3Sb3O36 | 13.885 | 13 | −110763.09986 | 6.7015 9.6246 | −2.079 | 0.0100 |
| Our DFT code | r2scan+rvv10 | 500 | K12Ta3Nb3V3Sb3O36 | 13.957 | 13 | −110763.33333 | 6.6975 9.5709 | −0.908 | 0.0080 |
| Our DFT code | r2scan+rvv10 | 500 | K12Ta3Nb3V3Sb3O36 | 14.052 | 13 | −110763.46861 | 6.6931 9.4737 | −0.329 | 0.0061 |
| Our DFT code | r2scan+rvv10 | 500 | K12Ta3Nb3V3Sb3O36 | 14.107 | 13 | −110763.54959 | 6.6830 9.3863 | −0.835 | 0.0108 |
| Our DFT code | r2scan+rvv10 | 500 | K12Ta3Nb3V3Sb3O36 | 14.114 | 13 | −110763.57675 | 6.6927 9.3287 | −1.573 | 0.0045 |
| Our DFT code | r2scan+rvv10 | 500 | K12Ta3Nb3V3Sb3O36 | 14.083 | 13 | −110763.57784 | 6.7147 9.3562 | −1.448 | 0.0071 |
| Our DFT code | r2scan+rvv10 | 500 | K12Ta3Nb3V3Sb3O36 | 14.058 | 13 | −110760.16151 | 6.1399 9.0407 | −2.827 | 0.0057 |
| Our DFT code | r2scan+rvv10 | 500 | K12Ta3Nb3V3Sb3O36 | 14.198 | 13 | −110760.28642 | 6.0112 8.9421 | −2.546 | 0.0037 |
| Our DFT code | r2scan+rvv10 | 500 | K12Ta3Nb3V3Sb3O36 | 14.310 | 13 | −110760.32241 | 5.9250 8.8754 | −2.437 | 0.0075 |
| Our DFT code | r2scan+rvv10 | 500 | K12Ta3Nb3V3Sb3O36 | 14.310 | 13 | −110760.32701 | 5.9303 8.8764 | −2.416 | 0.0090 |
| Our DFT code | r2scan+rvv10 | 500 | K12Ta3Nb3V3Sb3O36 | 14.310 | 13 | −110760.34711 | 5.9478 8.8829 | −2.381 | 0.0070 |
| Our DFT code | r2scan+rvv10 | 500 | K12Ta3Nb3V3Sb3O36 | 14.306 | 13 | −110760.53416 | 6.0490 8.9486 | −2.778 | 0.0088 |
| Our DFT code | r2scan+rvv10 | 500 | K12Ta3Nb3V3Sb3O36 | 14.289 | 13 | −110760.98600 | 6.1967 9.1583 | −2.942 | 0.0062 |
| Our DFT code | r2scan+rvv10 | 500 | K12Ta3Nb3V3Sb3O36 | 14.261 | 13 | −110761.59116 | 6.3141 9.3049 | −2.607 | 0.0059 |
| Our DFT code | r2scan+rvv10 | 500 | K12Ta3Nb3V3Sb3O36 | 14.221 | 13 | −110762.21931 | 6.4217 9.4249 | −1.698 | 0.0043 |
| Our DFT code | r2scan+rvv10 | 500 | K12Ta3Nb3V3Sb3O36 | 14.243 | 13 | −110762.65071 | 6.4726 9.4164 | −0.445 | 0.0035 |
| Our DFT code | r2scan+rvv10 | 500 | K12Ta3Nb3V3Sb3O36 | 14.377 | 13 | −110762.88947 | 6.4485 9.2991 | 0.196 | 0.0111 |
| Our DFT code | r2scan+rvv10 | 500 | K12Ta3Nb3V3Sb3O36 | 14.520 | 13 | −110762.98708 | 6.3913 9.1598 | −0.315 | 0.0025 |
| Our DFT code | r2scan+rvv10 | 500 | K12Ta3Nb3V3Sb3O36 | 14.640 | 13 | −110763.02569 | 6.3392 9.0277 | −1.125 | 0.0127 |
| Our DFT code | r2scan+rvv10 | 500 | K12Ta3Nb3V3Sb3O36 | 12.831 | 13 | −110765.78746 | 7.5747 10.3223 | −4.009 | 0.0055 |
| Our DFT code | r2scan+rvv10 | 500 | K12Ta3Nb3V3Sb3O36 | 12.819 | 13 | −110765.78875 | 7.5916 10.3284 | −3.963 | 0.0030 |
| Our DFT code | r2scan+rvv10 | 500 | K12Ta3Nb3V3Sb3O36 | 13.294 | 13 | −110763.45443 | 7.0504 10.0329 | −4.447 | 0.0098 |
| Our DFT code | r2scan+rvv10 | 500 | K12Ta3Nb3V3Sb3O36 | 13.422 | 13 | −110762.85554 | 6.9146 9.9088 | −4.393 | 0.0040 |
| Our DFT code | r2scan+rvv10 | 500 | K12Ta3Nb3V3Sb3O36 | 13.418 | 13 | −110762.85619 | 6.9199 9.9117 | −4.391 | 0.0068 |
| Our DFT code | r2scan+rvv10 | 500 | K12Ta3Nb3V3Sb3O36 | 13.374 | 13 | −110762.86569 | 6.9909 9.9482 | −4.321 | 0.0049 |
| Our DFT code | r2scan+rvv10 | 500 | K12Ta3Nb3V3Sb3O36 | 13.238 | 13 | −110762.85676 | 7.2221 10.0643 | −3.439 | 0.0086 |
| Our DFT code | r2scan+rvv10 | 500 | K12Ta3Nb3V3Sb3O36 | 13.355 | 13 | −110762.87963 | 7.0331 9.9597 | −4.257 | 0.0099 |
| Our DFT code | r2scan+rvv10 | 500 | K12Ta3Nb3V3Sb3O36 | 13.343 | 13 | −110762.89663 | 7.0624 9.9678 | −4.180 | 0.0033 |
| Our DFT code | r2scan+rvv10 | 500 | K12Ta3Nb3V3Sb3O36 | 13.296 | 13 | −110762.96592 | 7.1738 10.0022 | −3.514 | 0.0069 |
| Our DFT code | r2scan+rvv10 | 500 | K12Ta3Nb3V3Sb3O36 | 13.263 | 13 | −110762.98398 | 7.2939 9.9961 | −1.738 | 0.0036 |
| Our DFT code | r2scan+rvv10 | 500 | K12Ta3Nb3V3Sb3O36 | 13.334 | 13 | −110763.11267 | 7.1879 9.9563 | −2.821 | 0.0040 |
| Our DFT code | r2scan+rvv10 | 500 | K12Ta3Nb3V3Sb3O36 | 13.457 | 13 | −110763.31439 | 7.0886 9.8533 | −2.962 | 0.0046 |
| Our DFT code | r2scan+rvv10 | 500 | K12Ta3Nb3V3Sb3O36 | 13.668 | 13 | −110763.61680 | 6.9681 9.6687 | −2.387 | 0.0055 |
| Our DFT code | r2scan+rvv10 | 500 | K12Ta3Nb3V3Sb3O36 | 13.821 | 13 | −110763.73780 | 6.8951 9.5473 | −1.599 | 0.0074 |
| Our DFT code | r2scan+rvv10 | 500 | K12Ta3Nb3V3Sb3O36 | 13.848 | 13 | −110763.74393 | 6.8742 9.5278 | −1.603 | 0.0055 |
